# Local structure and the atoms' vibrations: Li2Cr2AsBr5, polymorph S7

The nominal charges in Li2Cr2AsBr5 are Li +1, Cr +3, As -3 and Br -1.

Local structure and the atoms' vibrations of polymorph S7: near contacts, from the learned potential's harmonic phonons
| Pair | Contacts in the primitive cell | Mean length (Å) | Static variance (Å²) | Thermal σ² at 20 K (Å²) | At 300 K | Range of lengths (Å) | Range of σ² at 300 K |
| --- | --- | --- | --- | --- | --- | --- | --- |
| Li–Br | 24 | 2.694 | 0.0246 | 0.0131 | 0.0380 | 2.561 to 3.097 | 0.0179 to 0.0954 |
| Cr–As | 6 | 2.626 | 0.0064 | 0.0029 | 0.0081 | 2.513 to 2.683 | 0.0050 to 0.0097 |
| Cr–Br from 2.53 Å | 16 | 2.613 | 0.0096 | 0.0030 | 0.0083 | 2.532 to 2.833 | 0.0052 to 0.0171 |
| Cr–Br from 3.06 Å | 2 | 3.055 | 0.0000 | 0.0050 | 0.0220 | 3.055 to 3.055 | 0.0220 to 0.0220 |
| As–As | 2 | 2.634 | 0.0000 | 0.0027 | 0.0080 | 2.634 to 2.634 | 0.0080 to 0.0080 |

The atoms' vibrations in S7, where β is the reduced partition function ratio for a nominal isotope one unit heavier than the element's mean mass
| Element | Kinetic energy at 300 K (meV) | Mean force constant (N/m) | 1000 ln β per mass unit at 300 K | At 600 K |
| --- | --- | --- | --- | --- |
| Li | 43.57 | 27 | 23.33 | 5.98 |
| Cr | 41.53 | 116 | 2.01 | 0.51 |
| As | 40.40 | 98 | 0.83 | 0.21 |
| Br | 39.83 | 67 | 0.50 | 0.13 |

Limits and warnings
The motion is harmonic, so the peaks are symmetric. These values have no error bar of their own.
The potential has no spins, so magnetic order, its heat capacity and its coupling to the lattice are left out.
In S7 41% of the rms force at 300 K isn't harmonic, so its values at that temperature and above are rough.
No separate long-range electric term is added to the phonons, so the splitting of longitudinal from transverse optical modes is missing at Γ and rough near it.

Wall time and hardware
The phonons, the pair distributions and the neutron spectra together, in the learned potential, for S7 (20 atoms in the cell): 17 s on one H100 and 20 CPU cores, both shared with up to five other calculations.
